# A search for the first reaction for S2389: Nb2V6SnO21

Its self-consistent runs, the preliminary ones and those for corrections included. Energies and band edges depend on the program, functional, cutoff and k-points. VASP's pressures are less well converged than its energies
| Program | Functional | Cutoff (eV) | Cell | Å³/atom | k-points | Energy (eV) | Pressure (GPa) | Largest force (eV/Å) |
| --- | --- | --- | --- | --- | --- | --- | --- | --- |
| VASP | r2scan+rvv10 (spin) | 500 | Sn2O4 | 12.091 | 15 | −83.33456 |  | 0.0493 |
| VASP | r2scan+rvv10 | 600 | Sn2O4 | 12.034 | 12 | −83.33603 | −0.226 | 0.0032 |
| VASP | r2scan+rvv10 | 600 | Sn2O4 | 12.034 | 42 | −83.34061 | −0.148 | 0.0051 |
| VASP | r2scan+rvv10 (spin) | 500 | V2O4 | 9.779 | 15 | −70.80992 |  | 0.0015 |
| VASP | r2scan+rvv10 (spin) | 600 | V2O4 | 9.656 | 24 | −70.82915 | 0.282 | 0.0129 |
| VASP | r2scan+rvv10 | 500 | V2O4 | 9.656 | 36 | −70.33132 |  | 0.1467 |
| VASP | r2scan+rvv10 (spin) | 500 | V2O4 | 9.656 | 36 | −70.79242 |  | 0.0370 |
| VASP | r2scan+rvv10 (spin) | 500 | V2O4 | 9.656 | 36 | −70.51815 |  | 0.0458 |
| VASP | r2scan+rvv10 (spin) | 500 | V4O8 | 9.656 | 20 | −141.09201 |  | 0.5440 |
| VASP | r2scan+rvv10 (spin) | 500 | V4O8 | 9.656 | 28 | −141.24445 |  | 0.0790 |
| VASP | r2scan+rvv10 (spin) | 500 | V4O8 | 9.656 | 18 | −141.09711 |  | 0.5009 |
| VASP | r2scan+rvv10 (spin) | 500 | V2O4 | 9.656 | 36 | −70.79461 |  | 0.0437 |
| VASP | r2scan+rvv10 (spin) | 600 | V4O8 | 9.644 | 15 | −141.08275 | 0.143 | 0.0160 |
| VASP | r2scan+rvv10 (spin) | 600 | V2O4 | 9.656 | 90 | −70.82967 | 0.249 | 0.0399 |
| VASP | r2scan+rvv10 (spin) | 600 | V4O8 | 9.644 | 50 | −141.08180 | 0.193 | 0.0175 |
| VASP | r2scan+rvv10 (spin) | 600 | V4O8 | 9.704 | 15 | −141.38358 | 0.291 | 0.0305 |
| VASP | r2scan+rvv10 (spin) | 600 | V4O8 | 9.704 | 30 | −141.38592 | 0.295 | 0.0263 |
| VASP | r2scan+rvv10 (spin) | 500 | V4O10 | 18.057 | 10 | −154.86700 |  | 1.0012 |
| VASP | r2scan+rvv10 | 600 | V4O10 | 12.312 | 6 | −155.91016 | −0.062 | 0.0277 |
| VASP | r2scan+rvv10 | 600 | V4O10 | 12.323 | 8 | −155.91114 | −0.015 | 0.0072 |
| VASP | r2scan+rvv10 | 600 | V4O10 | 12.323 | 33 | −155.91135 | 0.028 | 0.0100 |
| VASP | r2scan+rvv10 (spin) | 500 | Nb2V2O10 | 13.698 | 8 | −179.35184 |  | 0.7982 |
| VASP | r2scan+rvv10 | 600 | Nb2V2O10 | 12.804 | 7 | −179.56826 | −0.214 | 0.0216 |
| VASP | r2scan+rvv10 | 600 | Nb2V2O10 | 12.804 | 26 | −179.57915 | −0.222 | 0.0315 |
| VASP | r2scan+rvv10 (spin) | 500 | Si3O6 | 12.652 | 13 | −88.07432 |  | 0.0494 |
| VASP | r2scan+rvv10 | 600 | Si3O6 | 12.206 | 7 | −88.09408 | −0.076 | 0.0245 |
| VASP | r2scan+rvv10 | 600 | Si3O6 | 12.206 | 27 | −88.09413 | −0.070 | 0.0245 |
| VASP | r2scan+rvv10 (spin) | 500 | Nb2V2O8 | 11.164 | 9 | −163.98254 |  | 0.5583 |
| VASP | r2scan+rvv10 (spin) | 600 | Nb2V2O8 | 10.945 | 9 | −164.10239 | 0.043 | 0.0091 |
| VASP | r2scan+rvv10 (spin) | 600 | Nb2V2O8 | 10.945 | 30 | −164.10538 | 0.004 | 0.0106 |
| VASP | r2scan+rvv10 | 500 | Nb2V2O8 | 10.945 | 13 | −162.05982 |  | 0.9965 |
| VASP | r2scan+rvv10 (spin) | 500 | Nb2V2O8 | 10.945 | 13 | −164.06907 |  | 0.0203 |
| VASP | r2scan+rvv10 (spin) | 500 | Nb2V2O8 | 10.945 | 13 | −163.96366 |  | 0.2276 |
| VASP | r2scan+rvv10 (spin) | 500 | Nb4V4O16 | 10.945 | 14 | −327.97552 |  | 0.1571 |
| VASP | r2scan+rvv10 (spin) | 600 | Nb2V2O8 | 10.945 | 27 | −164.10525 | 0.004 | 0.0106 |
| VASP | r2scan+rvv10 (spin) | 500 | Nb4O10 | 12.142 | 13 | −202.45600 |  | 0.1552 |
| VASP | r2scan+rvv10 | 600 | Nb4O10 | 11.909 | 12 | −202.52279 | 0.045 | 0.0133 |
| VASP | r2scan+rvv10 | 600 | Nb4O10 | 11.909 | 37 | −202.52127 | 0.050 | 0.0117 |
| VASP | r2scan+rvv10 (spin) | 500 | Sn12O24 | 12.013 | 6 | −499.65001 |  | 0.0406 |
| VASP | r2scan+rvv10 | 600 | Sn12O24 | 11.934 | 6 | −499.66321 | 0.078 | 0.0116 |
| VASP | r2scan+rvv10 | 600 | Sn12O24 | 11.934 | 18 | −499.67825 | 0.068 | 0.0100 |
| VASP | r2scan+rvv10 (spin) | 500 | V2O4 | 9.792 | 20 | −70.80802 |  | 0.0071 |
| VASP | r2scan+rvv10 (spin) | 600 | V2O4 | 9.671 | 35 | −70.82908 | −0.099 | 0.0090 |
| VASP | r2scan+rvv10 | 500 | V2O4 | 9.671 | 52 | −70.32612 |  | 0.0053 |
| VASP | r2scan+rvv10 (spin) | 500 | V2O4 | 9.671 | 52 | −70.78714 |  | 0.0175 |
| VASP | r2scan+rvv10 (spin) | 500 | V2O4 | 9.671 | 52 | −70.46719 |  | 0.0710 |
| VASP | r2scan+rvv10 (spin) | 500 | V4O8 | 9.671 | 30 | −141.09728 |  | 0.4043 |
| VASP | r2scan+rvv10 (spin) | 500 | V2O4 | 9.671 | 54 | −70.79001 |  | 0.0583 |
| VASP | r2scan+rvv10 (spin) | 500 | V4O8 | 9.671 | 40 | −141.23201 |  | 0.0450 |
| VASP | r2scan+rvv10 (spin) | 500 | V4O8 | 9.671 | 27 | −141.10812 |  | 0.3626 |
| VASP | r2scan+rvv10 (spin) | 500 | V2O4 | 9.671 | 54 | −70.79463 |  | 0.0489 |
| VASP | r2scan+rvv10 (spin) | 600 | V2O4 | 9.671 | 141 | −70.83120 | −0.156 | 0.0786 |
| VASP | r2scan+rvv10 (spin) | 500 | V6O10 | 10.182 | 12 | −196.06986 |  | 0.2201 |
| VASP | r2scan+rvv10 (spin) | 600 | V6O10 | 10.033 | 21 | −196.24395 | 0.039 | 0.0093 |
| VASP | r2scan+rvv10 | 500 | V6O10 | 10.033 | 31 | −192.45358 |  | 0.8292 |
| VASP | r2scan+rvv10 (spin) | 500 | V6O10 | 10.033 | 31 | −196.14936 |  | 0.0191 |
| VASP | r2scan+rvv10 (spin) | 500 | V6O10 | 10.033 | 31 | −195.53276 |  | 0.4538 |
| VASP | r2scan+rvv10 (spin) | 500 | V6O10 | 10.033 | 31 | −195.33161 |  | 0.2617 |
| VASP | r2scan+rvv10 (spin) | 500 | V6O10 | 10.033 | 31 | −195.69933 |  | 0.7823 |
| VASP | r2scan+rvv10 (spin) | 500 | V12O20 | 10.033 | 31 | −391.61139 |  | 0.6944 |
| VASP | r2scan+rvv10 (spin) | 500 | V6O10 | 10.033 | 39 | −196.15120 |  | 0.0217 |
| VASP | r2scan+rvv10 (spin) | 500 | V12O20 | 10.033 | 18 | −391.33542 |  | 0.1553 |
| VASP | r2scan+rvv10 (spin) | 600 | V12O20 | 10.060 | 10 | −392.02482 | −0.020 | 0.0286 |
| VASP | r2scan+rvv10 (spin) | 600 | V12O20 | 10.060 | 82 | −392.02475 | 0.004 | 0.0289 |
| VASP | r2scan+rvv10 (spin) | 600 | V6O10 | 10.033 | 93 | −196.24256 | 0.086 | 0.0224 |
| VASP | r2scan+rvv10 (spin) | 500 | V2O4 | 9.738 | 25 | −70.80844 |  | 0.0448 |
| VASP | r2scan+rvv10 (spin) | 600 | V2O4 | 9.658 | 46 | −70.82906 | 0.191 | 0.0169 |
| VASP | r2scan+rvv10 | 500 | V2O4 | 9.658 | 70 | −70.33059 |  | 0.1477 |
| VASP | r2scan+rvv10 (spin) | 500 | V2O4 | 9.658 | 70 | −70.79242 |  | 0.0377 |
| VASP | r2scan+rvv10 (spin) | 500 | V2O4 | 9.658 | 70 | −70.51823 |  | 0.0514 |
| VASP | r2scan+rvv10 (spin) | 500 | V4O8 | 9.658 | 40 | −141.09344 |  | 0.5473 |
| VASP | r2scan+rvv10 (spin) | 500 | V4O8 | 9.658 | 35 | −141.24414 |  | 0.0793 |
| VASP | r2scan+rvv10 (spin) | 500 | V4O8 | 9.658 | 35 | −141.10622 |  | 0.3351 |
| VASP | r2scan+rvv10 (spin) | 600 | V4O8 | 9.713 | 26 | −141.38625 | 0.043 | 0.0044 |
| VASP | r2scan+rvv10 (spin) | 600 | V2O4 | 9.658 | 216 | −70.83079 | 0.137 | 0.0512 |
| VASP | r2scan+rvv10 (spin) | 600 | V4O8 | 9.713 | 65 | −141.38600 | 0.054 | 0.0058 |
